# Optical properties: NaZn2AsSe, polymorph S306

The nominal charges in NaZn2AsSe are Na +1, Zn +2, As -3 and Se -2.

Optical properties of NaZn2AsSe in polymorph S306
Structure: S306 (R3m), 15 atoms
Method: independent electrons in r²SCAN+rVV10, shifted by 0.39 eV to HSE06's gap
Left out: excitons, local fields (not in the ±; a field response has them), transitions that need a phonon, spin–orbit coupling in the spectrum, bands over 25 eV up
Not converged: absorption just above the light bands' edge (too low), and so its onset and a film's efficiency


VASP, static dielectric tensor before the shift
     E(ev)        X           Y           Z          XY          YZ          ZX
    0.000000    8.223420    8.223420    6.790730    0.000000    0.000000   -0.000000

VASP, HSE06's levels at the band edges (eV)
 k-point     1 :       0.0000    0.0000    0.0000
  band No.  band energies     occupation
     77       2.7077      2.00000
     78       2.7077      2.00000
     79       3.9604      0.00000
     80       4.5048      0.00000

Direct transitions in r²SCAN+rVV10, with oscillator strengths f along x, y, z
lowest: 0.862 eV at Γ, (As p 67%, Zn p 15% and Zn d 14%) → (Zn s 49% and Se s 31%), f = 0.4369, 0.4370, 0.0000

First and highest prominent peaks of the mean ε₂ below 11 eV
5.18 eV: 14.55, Se p → Zn s 14% and As p → Zn s 9%

Highest prominent peak of the loss function below 25 eV
16.0 eV: 2.53

Colour of daylight after 10 µm (CIELAB)
after the shift: L* 1, a* 4, b* 1
with no shift: L* 0, a* 0, b* 0

Values (± is the change between k-meshes, and at least the last digit; the spectrum's two meshes share their count along a₃)
Gap in r²SCAN+rVV10 (eV): 0.86
Gap in HSE06 (eV): 1.25 ± 0.02
Least direct gap after the shift (eV): 1.25 ± 0.02
Gap in HSE06 with r²SCAN's spin–orbit change (eV): 1.16 ± 0.02
Mean electronic permittivity after the shift: 7.22 ± 0.14
Most that the missing bands could add to it, by the sum rule: 0.65
Mean permittivity with no shift: 7.75
Mean index at 1550 nm: 2.719 ± 0.026
Birefringence at 1550 nm without local fields: 0.251 ± 0.034
Energy at which absorption first reaches 1 per µm (eV): 2.09 ± 0.02
Absorption 0.5 eV above the least direct gap (1/µm): 0.3 ± 0.1
Exciton's binding in the hydrogen model (meV): 26
Exciton's radius in the hydrogen model (Å): 38.3
Ideal solar efficiency of a 500 nm film (%): 14.2 ± 0.5
Solar limit of a perfect absorber with the same gap (%): 33.0 ± 0.1

Wall time and hardware
Rough PBE steps, only to start the orbitals (for the spectrum), in VASP at 600 eV, 15 atoms of S306 (R3m), 16 k-points, 92 bands: 74 s on 16 CPU cores (AMD EPYC)
r²SCAN+rVV10, self-consistent (for the spectrum), in VASP at 600 eV, 15 atoms of S306 (R3m), 16 k-points, 92 bands: 173 s on 16 CPU cores (AMD EPYC)
r²SCAN+rVV10, dielectric function at the held density (for the spectrum), in VASP at 600 eV, 15 atoms of S306 (R3m), 37 k-points, 192 bands: 447 s on 16 CPU cores (AMD EPYC)
r²SCAN+rVV10, dielectric function at the held density (for the spectrum), in VASP at 600 eV, 15 atoms of S306 (R3m), 79 k-points, 192 bands: 659 s on 16 CPU cores (AMD EPYC)
r²SCAN+rVV10, dipoles at single k-points at the held density (for the spectrum), in VASP at 600 eV, 15 atoms of S306 (R3m), 1 k-point, 112 bands: 17 s on 16 CPU cores (AMD EPYC)
Rough PBE steps, only to start the orbitals (for HSE06's gap), in VASP at 500 eV, 15 atoms of S306 (R3m), 13 k-points, 92 bands: 37 s on 16 CPU cores (Intel(R) Xeon(R) Processor @ 2.80GHz)
r²SCAN, self-consistent (for HSE06's gap), in VASP at 500 eV, 15 atoms of S306 (R3m), 13 k-points, 92 bands: 80 s on 16 CPU cores (Intel(R) Xeon(R) Processor @ 2.80GHz)
r²SCAN, continued with the band edges' points (for HSE06's gap), in VASP at 500 eV, 15 atoms of S306 (R3m), 13 k-points, 92 bands: 84 s on 16 CPU cores (Intel(R) Xeon(R) Processor @ 2.80GHz)
HSE06, self-consistent from converged r²SCAN orbitals (for HSE06's gap), in VASP at 500 eV, 15 atoms of S306 (R3m), 13 k-points, 90 bands: 9065 s on 16 CPU cores (Intel(R) Xeon(R) Processor @ 2.80GHz)
Rough PBE steps, only to start the orbitals (for the error bar of HSE06's gap), in VASP at 500 eV, 15 atoms of S306 (R3m), 7 k-points, 92 bands: 16 s on 16 CPU cores (AMD EPYC)
r²SCAN, self-consistent (for the error bar of HSE06's gap), in VASP at 500 eV, 15 atoms of S306 (R3m), 7 k-points, 92 bands: 43 s on 16 CPU cores (AMD EPYC)
r²SCAN, continued with the band edges' points (for the error bar of HSE06's gap), in VASP at 500 eV, 15 atoms of S306 (R3m), 7 k-points, 92 bands: 42 s on 16 CPU cores (AMD EPYC)
HSE06, self-consistent from converged r²SCAN orbitals (for the error bar of HSE06's gap), in VASP at 500 eV, 15 atoms of S306 (R3m), 7 k-points, 90 bands: 1963 s on 16 CPU cores (AMD EPYC)
Rough PBE steps, only to start the orbitals (for the spin–orbit change), in VASP at 500 eV, 15 atoms of S306 (R3m), 7 k-points, 92 bands: 18 s on 16 CPU cores (AMD EPYC)
r²SCAN, self-consistent (for the spin–orbit change), in VASP at 500 eV, 15 atoms of S306 (R3m), 7 k-points, 92 bands: 49 s on 16 CPU cores (AMD EPYC)
r²SCAN, continued with the band edges' points (for the spin–orbit change), in VASP at 500 eV, 15 atoms of S306 (R3m), 7 k-points, 92 bands: 45 s on 16 CPU cores (AMD EPYC)
Rough PBE steps, only to start the orbitals of spinors (for the spin–orbit change), in VASP at 500 eV, 15 atoms of S306 (R3m), 10 k-points, 184 bands: 88 s on 16 CPU cores (AMD EPYC)
r²SCAN with spin–orbit coupling, self-consistent (for the spin–orbit change), in VASP at 500 eV, 15 atoms of S306 (R3m), 10 k-points, 184 bands: 295 s on 16 CPU cores (AMD EPYC)
r²SCAN with spin–orbit coupling, continued with the band edges' points (for the spin–orbit change), in VASP at 500 eV, 15 atoms of S306 (R3m), 10 k-points, 184 bands: 227 s on 16 CPU cores (AMD EPYC)
